# HSE06 under pressure for S4: HgXe2F6

Its self-consistent runs, the preliminary ones and those for corrections included. Energies and band edges depend on the cutoff and k-points, and different programs and functionals share no zero. A gap that is reported also takes in k-points off these meshes
| Program | Functional | Cutoff (eV) | Cell | Å³/atom | k-points | Energy (eV) | Band edges on its mesh (eV) | Pressure (GPa) | Largest force (eV/Å) |
| --- | --- | --- | --- | --- | --- | --- | --- | --- | --- |
| Our DFT code | r2scan+rvv10 | 500 | Hg4Xe8F24 | 18.268 | 27 | −117980.79155 | 3.0881 5.1303 | −0.064 | 0.0008 |
| Our DFT code | r2scan+rvv10 | 500 | Hg4Xe8F24 | 18.452 | 27 | −117980.77857 | 2.9779 5.0531 | −0.250 | 0.0018 |
| Our DFT code | r2scan+rvv10 | 500 | Hg4Xe8F24 | 18.452 | 27 | −117980.78148 | 2.9804 5.0538 | −0.330 | 0.0013 |
| Our DFT code | r2scan+rvv10 | 500 | Hg4Xe8F24 | 18.452 | 27 | −117980.78459 | 2.9894 5.1024 | −0.230 | 0.0007 |
| Our DFT code | r2scan+rvv10 | 500 | Hg4Xe8F24 | 18.268 | 27 | −117980.78613 | 3.0941 5.1307 | −0.058 | 0.0009 |
| Our DFT code | r2scan+rvv10 | 500 | Hg4Xe8F24 | 17.906 | 27 | −117980.78214 | 3.2977 5.2198 | 0.343 | 0.0022 |
| Our DFT code | r2scan+rvv10 | 500 | Hg4Xe8F24 | 18.637 | 27 | −117980.76939 | 2.8790 5.0258 | −0.426 | 0.0022 |
| Our DFT code | r2scan+rvv10 | 500 | Hg4Xe8F24 | 17.906 | 27 | −117980.78197 | 3.2965 5.2154 | 0.339 | 0.0025 |
| Our DFT code | r2scan+rvv10 | 500 | Hg4Xe8F24 | 18.637 | 27 | −117980.76958 | 2.8795 5.0284 | −0.425 | 0.0026 |
| Our DFT code | hse06 | 500 | Hg4Xe8F24 | 18.268 | 8 | −117847.88006 | 2.2754 5.6052 |  |  |
| Our DFT code | r2scan+rvv10 | 500 | Hg4Xe8F24 | 17.906 | 12 | −117980.78197 | 3.2934 5.2154 |  |  |
| Our DFT code | r2scan+rvv10 | 500 | Hg4Xe8F24 | 18.268 | 12 | −117980.79152 | 3.0895 5.1303 |  |  |
| Our DFT code | r2scan+rvv10 | 500 | Hg4Xe8F24 | 18.637 | 12 | −117980.76953 | 2.8816 5.0284 |  |  |
| Our DFT code | hse06 | 500 | Hg4Xe8F24 | 17.906 | 8 | −117847.69257 | 2.4805 5.6785 |  |  |
| Our DFT code | hse06 | 500 | Hg4Xe8F24 | 18.268 | 8 | −117847.91652 | 2.2810 5.5983 |  |  |
| Our DFT code | hse06 | 500 | Hg4Xe8F24 | 18.637 | 8 | −117848.10762 | 2.0769 5.5015 |  |  |
